# A search for hops corrected by DFT for S1: Nb5Ag3Cl28

Its self-consistent runs
| Program | Functional | Cutoff (eV) | Cell | Å³/atom | k-points | Energy (eV) | Pressure (GPa) | Largest force (eV/Å) |
| --- | --- | --- | --- | --- | --- | --- | --- | --- |
| VASP | r2scan+rvv10 (charge -1) | 600 | Ag5Nb10Cl56 | 25.864 | 1 | −773.12463 | 0.817 | 0.2354 |
| VASP | r2scan+rvv10 (charge -1) | 600 | Ag5Nb10Cl56 | 25.864 | 1 | −773.15618 | 0.791 | 0.0371 |
| VASP | r2scan+rvv10 (charge -1) | 600 | Ag5Nb10Cl56 | 25.864 | 1 | −773.02391 | 0.750 | 0.3350 |
| VASP | r2scan+rvv10 (charge -1) | 600 | Ag5Nb10Cl56 | 25.864 | 1 | −773.05400 | 0.738 | 0.0606 |
| VASP | r2scan+rvv10 (charge -1) | 600 | Ag5Nb10Cl56 | 25.864 | 1 | −772.89417 | 0.803 | 0.2298 |
| VASP | r2scan+rvv10 (charge -1) | 600 | Ag5Nb10Cl56 | 25.864 | 1 | −772.92896 | 0.816 | 0.0501 |
| VASP | r2scan+rvv10 (charge -1) | 600 | Ag5Nb10Cl56 | 25.864 | 1 | −772.59602 | 0.903 | 0.3719 |
| VASP | r2scan+rvv10 (charge -1) | 600 | Ag5Nb10Cl56 | 25.864 | 1 | −772.62831 | 0.876 | 0.0453 |
| VASP | r2scan+rvv10 (charge -1) | 600 | Ag5Nb10Cl56 | 25.864 | 1 | −772.63253 | 0.902 | 0.2793 |
| VASP | r2scan+rvv10 (charge -1) | 600 | Ag5Nb10Cl56 | 25.864 | 1 | −772.67594 | 0.866 | 0.0527 |
| VASP | r2scan+rvv10 (charge -1) | 600 | Ag5Nb10Cl56 | 25.864 | 1 | −772.64109 | 0.848 | 0.3442 |
| VASP | r2scan+rvv10 (charge -1) | 600 | Ag5Nb10Cl56 | 25.864 | 1 | −772.65760 | 0.830 | 0.0398 |
| VASP | r2scan+rvv10 (charge -1) | 600 | Ag5Nb10Cl56 | 25.864 | 1 | −772.93824 | 0.771 | 0.2235 |
| VASP | r2scan+rvv10 (charge -1) | 600 | Ag5Nb10Cl56 | 25.864 | 1 | −772.96118 | 0.769 | 0.0509 |
